# A pull to the peak of the stress for F1-1: Hf8GaMo4

Its self-consistent runs, the preliminary ones and those for corrections included. Energies and band edges depend on the cutoff and k-points, and different programs and functionals share no zero
| Program | Functional | Cutoff (eV) | Cell | Å³/atom | k-points | Energy (eV) | Pressure (GPa) | Largest force (eV/Å) |
| --- | --- | --- | --- | --- | --- | --- | --- | --- |
| Our DFT code | r2scan+rvv10 | 500 | Hf16Mo8Ga2 | 19.609 | 24 | −298995.20576 | 0.000 | 0.0098 |
| Our DFT code | r2scan+rvv10 | 500 | Hf16Mo8Ga2 | 19.609 | 39 | −298995.20761 | −0.007 | 0.0117 |
| Our DFT code | r2scan+rvv10 | 500 | Hf16Mo8Ga2 | 19.694 | 36 | −298995.17484 | −0.612 | 0.0008 |
| Our DFT code | r2scan+rvv10 | 500 | Hf16Mo8Ga2 | 19.920 | 36 | −298995.13545 | −2.157 | 0.0016 |
| Our DFT code | r2scan+rvv10 | 500 | Hf16Mo8Ga2 | 19.859 | 36 | −298995.14326 | −1.717 | 0.0003 |
| Our DFT code | r2scan+rvv10 | 500 | Hf16Mo8Ga2 | 19.696 | 36 | −298995.17490 | −0.628 | 0.0006 |
| Our DFT code | r2scan+rvv10 | 500 | Hf16Mo8Ga2 | 19.947 | 36 | −298994.75962 | −2.264 | 0.0020 |
| Our DFT code | r2scan+rvv10 | 500 | Hf16Mo8Ga2 | 20.256 | 36 | −298993.59739 | −3.907 | 0.0015 |
| Our DFT code | r2scan+rvv10 | 500 | Hf16Mo8Ga2 | 20.253 | 36 | −298993.59921 | −3.896 | 0.0102 |
| Our DFT code | r2scan+rvv10 | 500 | Hf16Mo8Ga2 | 20.531 | 36 | −298992.02942 | −4.929 | 0.0028 |
| Our DFT code | r2scan+rvv10 | 500 | Hf16Mo8Ga2 | 20.499 | 36 | −298992.03976 | −4.754 | 0.0040 |
| Our DFT code | r2scan+rvv10 | 500 | Hf16Mo8Ga2 | 20.712 | 36 | −298990.22731 | −5.182 | 0.0020 |
| Our DFT code | r2scan+rvv10 | 500 | Hf16Mo8Ga2 | 20.768 | 36 | −298990.23009 | −5.513 | 0.0009 |
| Our DFT code | r2scan+rvv10 | 500 | Hf16Mo8Ga2 | 21.009 | 36 | −298988.22077 | −5.870 | 0.0042 |
| Our DFT code | r2scan+rvv10 | 500 | Hf16Mo8Ga2 | 21.048 | 36 | −298988.22291 | −6.086 | 0.0039 |
| Our DFT code | r2scan+rvv10 | 500 | Hf16Mo8Ga2 | 21.301 | 36 | −298986.09159 | −6.295 | 0.0031 |
| Our DFT code | r2scan+rvv10 | 500 | Hf16Mo8Ga2 | 21.335 | 36 | −298986.09381 | −6.491 | 0.0045 |
| Our DFT code | r2scan+rvv10 | 500 | Hf16Mo8Ga2 | 21.600 | 36 | −298983.90202 | −6.498 | 0.0065 |
| Our DFT code | r2scan+rvv10 | 500 | Hf16Mo8Ga2 | 21.623 | 36 | −298983.90337 | −6.623 | 0.0056 |
| Our DFT code | r2scan+rvv10 | 500 | Hf16Mo8Ga2 | 21.889 | 36 | −298981.77444 | −6.334 | 0.0033 |
| Our DFT code | r2scan+rvv10 | 500 | Hf16Mo8Ga2 | 21.898 | 36 | −298981.79434 | −6.521 | 0.0074 |
| Our DFT code | r2scan+rvv10 | 500 | Hf16Mo8Ga2 | 21.868 | 36 | −298981.95450 | −6.860 | 0.0029 |
| Our DFT code | r2scan+rvv10 | 500 | Hf16Mo8Ga2 | 21.777 | 36 | −298981.96182 | −6.393 | 0.0068 |
| Our DFT code | r2scan+rvv10 | 500 | Hf16Mo8Ga2 | 21.755 | 36 | −298981.99145 | −6.366 | 0.0109 |
| Our DFT code | r2scan+rvv10 | 500 | Hf16Mo8Ga2 | 21.733 | 36 | −298981.99593 | −6.268 | 0.0032 |
| Our DFT code | r2scan+rvv10 | 500 | Hf16Mo8Ga2 | 21.694 | 36 | −298982.89823 | −6.605 | 0.0059 |
| Our DFT code | r2scan+rvv10 | 500 | Hf16Mo8Ga2 | 21.632 | 36 | −298982.97556 | −6.369 | 0.0076 |
| Our DFT code | r2scan+rvv10 | 500 | Hf16Mo8Ga2 | 21.558 | 36 | −298982.97635 | −5.969 | 0.0066 |
| Our DFT code | r2scan+rvv10 | 500 | Hf16Mo8Ga2 | 21.604 | 36 | −298983.00320 | −6.245 | 0.0011 |
| Our DFT code | r2scan+rvv10 | 500 | Hf16Mo8Ga2 | 21.626 | 36 | −298983.39645 | −6.601 | 0.0024 |
| Our DFT code | r2scan+rvv10 | 500 | Hf16Mo8Ga2 | 21.567 | 36 | −298983.48157 | −6.356 | 0.0030 |
| Our DFT code | r2scan+rvv10 | 500 | Hf16Mo8Ga2 | 21.481 | 36 | −298983.45606 | −5.860 | 0.0038 |
| Our DFT code | r2scan+rvv10 | 500 | Hf16Mo8Ga2 | 21.537 | 36 | −298983.50889 | −6.204 | 0.0098 |
